# Charges and bonding: Cs3K4Hg9Au2Cl27, polymorph S5

Calculated with VASP (r²SCAN+rVV10, r²SCAN and HSE06).

The nominal charges in Cs3K4Hg9Au2Cl27 are Cs +1, K +1, Hg +2, Au +1 and Cl -1.

Charges and bonding of Cs3K4Hg9Au2Cl27 in polymorph S5
Structure: S5 (P1), 45 atoms
Method: Bader basins of the density in r²SCAN with rVV10, by critic2

Bader charges (e) and basin volumes (Å³), as each element's mean (± is the change with lighter settings and to HSE06, and at least 0.01)
Cs: +0.88 ± 0.01, nominal charge +1, volume 36.7
K: +0.87 ± 0.01, nominal charge +1, volume 21.9
Hg: +0.87 ± 0.03, nominal charge +2, volume 23.0, sites from +0.85 to +0.89
Au: +0.29 ± 0.01, nominal charge +1, volume 29.6, sites from +0.28 to +0.31
Cl: -0.54 ± 0.01, nominal charge -1, volume 31.2, sites from -0.67 to -0.49
Nominal charges are assumed with the formula, for every polymorph alike, and need not be this structure's oxidation states

Hirshfeld charges (e), as each element's mean
Cs +0.14, K +0.16, Hg +0.43, Au +0.13, Cl -0.19

Least density on the line between neighbours (e/Å³), as a mean, with their mean distance and the ELF there
Au–Cl: 0.72 at 2.28 Å, ELF 0.33
Hg–Cl: 0.48 at 2.56 Å, ELF 0.25
Hg–Au: 0.17 at 3.11 Å, ELF 0.12
K–Cl: 0.07 at 3.24 Å, ELF 0.02
Cs–Cl: 0.06 at 3.57 Å, ELF 0.03
Cs–Au: 0.04 at 3.89 Å, ELF 0.03
K–Au: 0.03 at 3.79 Å, ELF 0.01
Cs–Hg: 0.02 at 4.40 Å, ELF 0.01

Range of the smooth density's electrostatic energy at the nuclei, among each element's sites (eV; not core levels: no exchange, correlation or one-centre terms)
Cs 0.13, K 0.23, Hg 0.43, Au 0.48, Cl 1.09

Wall time and hardware
Rough PBE steps, only to start the orbitals (for the charges), in VASP at 600 eV, 45 atoms of S5 (P1), 10 k-points, 285 bands: 391 s on 60 CPU cores (Intel(R) Xeon(R) Processor)
r²SCAN+rVV10, self-consistent (for the charges), in VASP at 600 eV, 45 atoms of S5 (P1), 10 k-points, 285 bands: 524 s on 60 CPU cores (Intel(R) Xeon(R) Processor)
r²SCAN+rVV10, ELF of converged orbitals (for the charges), in VASP at 600 eV, 45 atoms of S5 (P1), 10 k-points, 285 bands: 27 s on 60 CPU cores (Intel(R) Xeon(R) Processor)
Rough PBE steps, only to start the orbitals (for the charges' error bars), in VASP at 500 eV, 45 atoms of S5 (P1), 4 k-points, 285 bands: 164 s on 60 CPU cores (Intel(R) Xeon(R) Processor)
r²SCAN, self-consistent (for the charges' error bars), in VASP at 500 eV, 45 atoms of S5 (P1), 4 k-points, 285 bands: 135 s on 60 CPU cores (Intel(R) Xeon(R) Processor)
HSE06, self-consistent from converged r²SCAN orbitals (for the charges' error bars), in VASP at 500 eV, 45 atoms of S5 (P1), 4 k-points, 255 bands: 1625 s on 60 CPU cores (Intel(R) Xeon(R) Processor)
Bader basins in critic2, 45 atoms of S5 (P1), grid 144×144×240: 13.2 s with 16 CPU threads (Intel(R) Xeon(R) Processor)
Hirshfeld charges in critic2, 45 atoms of S5 (P1), grid 144×144×240: 28.1 s with 16 CPU threads (Intel(R) Xeon(R) Processor)
